# A search for the easiest hydrolysis for S2: MnSnOF6

Its self-consistent runs, the preliminary ones and those for corrections included. Energies and band edges depend on the cutoff and k-points, and different programs and functionals share no zero
| Program | Functional | Cutoff (eV) | Cell | Å³/atom | k-points | Energy (eV) | Pressure (GPa) | Largest force (eV/Å) |
| --- | --- | --- | --- | --- | --- | --- | --- | --- |
| VASP | r2scan+rvv10 (spin) | 500 | O8 | 12.975 | 12 | −45.84282 |  | 0.6843 |
| VASP | r2scan+rvv10 (spin) | 600 | O8 | 16.454 | 12 | −46.56325 | 0.070 | 0.0352 |
| VASP | r2scan+rvv10 (spin) | 600 | O8 | 16.393 | 9 | −46.56359 | 0.007 | 0.0042 |
| VASP | r2scan+rvv10 | 500 | O8 | 16.393 | 9 | −40.87265 |  | 0.2181 |
| VASP | r2scan+rvv10 (spin) | 500 | O8 | 16.393 | 9 | −46.54343 |  | 0.1065 |
| VASP | r2scan+rvv10 (spin) | 500 | O8 | 16.393 | 9 | −46.54144 |  | 0.0978 |
| VASP | r2scan+rvv10 (spin) | 500 | O16 | 16.393 | 9 | −93.06972 |  | 0.0945 |
| VASP | r2scan+rvv10 (spin) | 500 | O16 | 16.393 | 10 | −93.08538 |  | 0.0902 |
| VASP | r2scan+rvv10 (spin) | 600 | O8 | 16.393 | 26 | −46.56325 | −0.108 | 0.0045 |
| VASP | r2scan+rvv10 (spin) | 500 | O8 | 12.975 | 24 | −45.84319 |  | 0.6848 |
| VASP | r2scan+rvv10 (spin) | 500 | O8 | 12.975 | 24 | −46.15198 |  | 0.6853 |
| VASP | r2scan+rvv10 (spin) | 500 | O16 | 12.975 | 22 | −92.15458 |  | 0.7489 |
| VASP | r2scan+rvv10 (spin) | 500 | Mn2F6 | 13.668 | 17 | −71.84267 |  | 0.0373 |
| VASP | r2scan+rvv10 (spin) | 600 | Mn2F6 | 12.474 | 24 | −71.87830 | 0.064 | 0.0153 |
| VASP | r2scan+rvv10 (spin) | 600 | Mn2F6 | 12.378 | 17 | −71.90094 | −0.024 | 0.0120 |
| VASP | r2scan+rvv10 (spin) | 600 | Mn2F6 | 12.378 | 68 | −71.89097 | 0.122 | 0.0817 |
| VASP | r2scan+rvv10 (spin) | 500 | Mn2F6 | 12.378 | 44 | −71.58267 |  | 1.0577 |
| VASP | r2scan+rvv10 (spin) | 500 | Mn2F6 | 12.378 | 44 | −71.88556 |  | 0.0838 |
| VASP | r2scan+rvv10 (spin) | 500 | Mn4F12 | 12.378 | 26 | −143.61749 |  | 0.4294 |
| VASP | r2scan+rvv10 (spin) | 500 | Mn4F12 | 12.378 | 26 | −143.23632 |  | 0.9009 |
| VASP | r2scan+rvv10 (spin) | 500 | Mn4F12 | 12.378 | 25 | −143.51245 |  | 0.4995 |
| VASP | r2scan+rvv10 (spin) | 500 | Mn2F6 | 12.378 | 46 | −71.87710 |  | 0.0594 |
| VASP | r2scan+rvv10 (spin) | 500 | Mn4F12 | 12.378 | 25 | −143.51785 |  | 0.5376 |
| VASP | r2scan+rvv10 (spin) | 500 | Mn2F6 | 12.378 | 46 | −71.87852 |  | 0.0607 |
| VASP | r2scan+rvv10 (spin) | 600 | Mn2F6 | 11.723 | 17 | −71.80480 | −0.010 | 0.0059 |
| VASP | r2scan+rvv10 (spin) | 600 | Mn2F6 | 12.378 | 150 | −71.89232 | 0.125 | 0.0358 |
| VASP | r2scan+rvv10 (spin) | 500 | Sn1F4 | 13.964 | 12 | −48.78320 |  | 0.0915 |
| VASP | r2scan+rvv10 | 600 | Sn1F4 | 12.741 | 12 | −48.84152 | 0.054 | 0.0198 |
| VASP | r2scan+rvv10 | 600 | Sn1F4 | 12.714 | 12 | −48.84157 | 0.004 | 0.0015 |
| VASP | r2scan+rvv10 | 600 | Sn1F4 | 12.714 | 38 | −48.84149 | −0.035 | 0.0012 |
| VASP | r2scan+rvv10 (spin) | 500 | Mn2O4 | 9.216 | 24 | −67.52365 |  | 0.0808 |
| VASP | r2scan+rvv10 (spin) | 600 | Mn2O4 | 9.145 | 24 | −67.55967 | 0.190 | 0.0027 |
| VASP | r2scan+rvv10 (spin) | 600 | Mn2O4 | 9.145 | 84 | −67.56318 | 0.190 | 0.0009 |
| VASP | r2scan+rvv10 | 500 | Mn2O4 | 9.145 | 36 | −64.30268 |  | 0.3755 |
| VASP | r2scan+rvv10 (spin) | 500 | Mn2O4 | 9.145 | 36 | −67.52875 |  | 0.0042 |
| VASP | r2scan+rvv10 (spin) | 500 | Mn2O4 | 9.145 | 36 | −67.63208 |  | 0.0850 |
| VASP | r2scan+rvv10 (spin) | 500 | Mn4O8 | 9.145 | 20 | −135.22481 |  | 0.2876 |
| VASP | r2scan+rvv10 (spin) | 500 | Mn2O4 | 9.145 | 40 | −67.52808 |  | 0.0040 |
| VASP | r2scan+rvv10 (spin) | 500 | Mn4O8 | 9.145 | 30 | −135.19733 |  | 0.1274 |
| VASP | r2scan+rvv10 (spin) | 500 | Mn2O4 | 9.145 | 39 | −67.52843 |  | 0.0042 |
| VASP | r2scan+rvv10 (spin) | 500 | Mn4O8 | 9.145 | 26 | −135.25944 |  | 0.0904 |
| VASP | r2scan+rvv10 (spin) | 500 | Mn4O8 | 9.145 | 36 | −135.24292 |  | 0.0985 |
| VASP | r2scan+rvv10 (spin) | 500 | Mn2O4 | 9.145 | 46 | −67.52791 |  | 0.0040 |
| VASP | r2scan+rvv10 (spin) | 600 | Mn4O8 | 9.107 | 8 | −135.30202 | 0.198 | 0.0148 |
| VASP | r2scan+rvv10 (spin) | 600 | Mn2O4 | 9.145 | 84 | −67.66625 | −1.633 | 0.0807 |
| VASP | r2scan+rvv10 | 600 | O1H2 | 650.000 | 1 | −15.06425 | −0.002 | 0.0013 |
| VASP | r2scan+rvv10 | 600 | O1H2 | 650.000 | 1 | −15.06427 | −0.002 | 0.0012 |
| VASP | r2scan+rvv10 | 600 | F1H1 | 975.000 | 1 | −9.02222 | 0.001 | 0.0003 |
| VASP | r2scan+rvv10 | 600 | F1H1 | 975.000 | 1 | −9.02222 | 0.001 | 0.0004 |
| VASP | r2scan+rvv10 (spin) | 500 | Mn2O4 | 9.253 | 18 | −67.52292 |  | 0.0114 |
| VASP | r2scan+rvv10 (spin) | 600 | Mn2O4 | 9.175 | 18 | −67.55778 | 0.275 | 0.0005 |
| VASP | r2scan+rvv10 (spin) | 600 | Mn2O4 | 9.175 | 54 | −67.55910 | 0.184 | 0.0011 |
| VASP | r2scan+rvv10 | 500 | Mn2O4 | 9.175 | 26 | −64.34221 |  | 0.2626 |
| VASP | r2scan+rvv10 (spin) | 500 | Mn2O4 | 9.175 | 26 | −67.52612 |  | 0.0024 |
| VASP | r2scan+rvv10 (spin) | 500 | Mn2O4 | 9.175 | 26 | −67.63967 |  | 0.0389 |
| VASP | r2scan+rvv10 (spin) | 500 | Mn4O8 | 9.175 | 13 | −135.23082 |  | 0.3011 |
| VASP | r2scan+rvv10 (spin) | 500 | Mn4O8 | 9.175 | 20 | −135.19635 |  | 0.1008 |
| VASP | r2scan+rvv10 (spin) | 500 | Mn4O8 | 9.175 | 16 | −135.24949 |  | 0.0899 |
| VASP | r2scan+rvv10 (spin) | 500 | Mn4O8 | 9.175 | 32 | −135.26540 |  | 0.0793 |
| VASP | r2scan+rvv10 (spin) | 500 | Mn2O4 | 9.175 | 30 | −67.52633 |  | 0.0033 |
| VASP | r2scan+rvv10 (spin) | 500 | Mn2O4 | 10.470 | 33 | −66.82555 |  | 0.4854 |
| VASP | r2scan+rvv10 (spin) | 500 | Mn2O4 | 10.470 | 33 | −66.86785 |  | 0.4736 |
| VASP | r2scan+rvv10 (spin) | 500 | Mn4O8 | 10.470 | 18 | −133.70891 |  | 0.5260 |
| VASP | r2scan+rvv10 (spin) | 600 | Mn4O8 | 9.128 | 6 | −135.30374 | 0.024 | 0.0062 |
| VASP | r2scan+rvv10 (spin) | 600 | Mn2O4 | 9.175 | 54 | −67.67277 | −1.566 | 0.0435 |
